# Vibrations at the zone centre, in DFT: ThMn3Re2, polymorph F1 (part 1 of 3)

ThMn3Re2 is treated as an alloy, with no charges.

Polymorph F1 of ThMn3Re2 has several orderings, and each that is calculated stands for those nearest to it. At 300 K, ordering F1-1 (C2/m) stands for 100% of the polymorph. Such shares take in the orderings that have had no DFT themselves, which hold 31% of the polymorph, and for which a calculated one is only a stand-in.

## The relaxed cell

A calculation with spin can converge on a state that isn't the lowest. No Hubbard U was used, and no other start of the spins was tried here. The relaxed cell has a net moment of -0.22 μB, with opposed moments (9 Mn up, 9 Mn down). An atom's moment is a sum in a sphere about it, so the atoms' needn't add up to the cell's.

Frequencies are curvatures of the energy at its minimum, and a low one moves a lot with a small error in the structure. So the cell and the atoms were relaxed again with the settings that give the forces: r²SCAN+rVV10 in our DFT code, with projector-augmented waves up to 500 eV and a mesh of 8×5×3 k-points through Γ. All the runs here are without spin–orbit coupling. Our DFT code's steps follow, between which the energy can also shift slightly as the basis follows the cell. The aim was forces under 0.004 eV/Å and stresses under 0.01 GPa.

| Step | Energy above the lowest (meV/atom) | Largest force component (eV/Å) | Pressure (GPa) |
| --- | --- | --- | --- |
| 1 | 0.234 | 0.1112 | -0.663 |
| 2 | 0.118 | 0.0778 | 0.252 |
| 3 | 0.006 | 0.0191 | 0.013 |
| 4 | 0.000 | 0.0060 | 0.000 |
| 5 | 0.000 | 0.0029 | 0.000 |

The volume went from 16.289 to 16.208 Å³ per atom. The total energy at rest is -7784.3785 eV per atom, which compares only with runs of the same build and settings. The space group is C2/m and the point group 2/m. The primitive cell that it returned, averaged over that symmetry, has these vectors, as rows in Å. They fix the Cartesian axes x, y and z of every tensor below:

```
 0.0000   4.7038   0.0000
-2.1383   0.0000   8.0334
15.4421  -2.3519  -0.0046
```

The conventional cell, to whose axes a, b and c the modes' labels refer, is:

```
30.8842   0.0000  -0.0093
 0.0000   4.7038   0.0000
-2.1383   0.0000   8.0334
```

| Atom | Fractional coordinates in the primitive cell | Moment (μB) |
| --- | --- | --- |
| Mn1 | 0.35925 0.52310 0.71850 | 3.52 |
| Mn2 | 0.64075 0.47690 0.28150 | 3.52 |
| Mn3 | 0.81894 0.97928 0.13392 | -2.29 |
| Mn4 | 0.56334 0.24184 0.12667 | -2.45 |
| Mn5 | 0.00000 0.50000 0.00000 | -2.44 |
| Mn6 | 0.31498 0.97928 0.13392 | -2.29 |
| Mn7 | 0.86504 0.38391 0.73008 | -3.38 |
| Mn8 | 0.68224 0.52204 0.87288 | 2.18 |
| Mn9 | 0.93325 0.25599 0.86651 | 2.47 |
| Mn10 | 0.19064 0.52204 0.87288 | 2.18 |
| Mn11 | 0.31776 0.47796 0.12712 | 2.18 |
| Mn12 | 0.06675 0.74401 0.13349 | 2.47 |
| Mn13 | 0.50000 0.00000 0.00000 | 2.62 |
| Mn14 | 0.80936 0.47796 0.12712 | 2.18 |
| Mn15 | 0.13496 0.61609 0.26992 | -3.38 |
| Mn16 | 0.18106 0.02072 0.86608 | -2.29 |
| Mn17 | 0.43666 0.75816 0.87333 | -2.45 |
| Mn18 | 0.68502 0.02072 0.86608 | -2.29 |
| Re1 | 0.39239 0.24313 0.78478 | -0.08 |
| Re2 | 0.48226 0.31102 0.96453 | 0.01 |
| Re3 | 0.63933 0.16138 0.27865 | -0.03 |
| Re4 | 0.72423 0.21170 0.44846 | 0.06 |
| Re5 | 0.51774 0.68898 0.03547 | 0.01 |
| Re6 | 0.10707 0.26750 0.21413 | -0.04 |
| Re7 | 0.27577 0.78830 0.55154 | 0.06 |
| Re8 | 0.89293 0.73250 0.78587 | -0.04 |
| Re9 | 0.98397 0.81747 0.96793 | 0.03 |
| Re10 | 0.36067 0.83862 0.72135 | -0.03 |
| Re11 | 0.01603 0.18253 0.03207 | 0.03 |
| Re12 | 0.60761 0.75687 0.21522 | -0.08 |
| Th1 | 0.28360 0.17307 0.56721 | -0.04 |
| Th2 | 0.20642 0.42483 0.41283 | -0.01 |
| Th3 | 0.79358 0.57517 0.58717 | -0.01 |
| Th4 | 0.16430 0.98795 0.32860 | 0.03 |
| Th5 | 0.71640 0.82693 0.43279 | -0.04 |
| Th6 | 0.83570 0.01205 0.67140 | 0.03 |

The spins are collinear and not all parallel, with 0.2 μB in the cell: opposed moments (9 Mn up, 9 Mn down); started from the lowest order of the magnetic calculations.

The tensors are averaged over the crystal's symmetry without its spins, which this order may break slightly.

On the 8×5×3 k-mesh, r²SCAN+rVV10 gives this structure no gap. The levels are filled as a metal's, with a Gaussian smearing of 0.1 eV, and the frequencies can depend on both that width and the mesh. The response to an electric field wasn't calculated, as that is done here only for gaps above 0.3 eV.

## Displaced cells and force constants

Each atom that symmetry doesn't relate to an earlier one was moved by 0.015 Å, in as many directions as its site's symmetry needs, and in both senses unless symmetry turns one into the other. That takes 68 cells, where there would be 216 without symmetry. Our DFT code returned these energies in eV (at zero smearing) and forces along x, y and z in eV/Å, with the shifts in Å:

```
at rest; energy -280237.625590
Mn1 0.00109 -0.00024 -0.00083
Mn2 -0.00109 0.00024 0.00083
Mn3 -0.00038 -0.00298 0.00104
Mn4 0.00009 0.00061 0.00112
Mn5 0.00000 0.00000 0.00000
Mn6 -0.00025 0.00255 0.00019
Mn7 0.00028 0.00012 0.00069
Mn8 0.00007 0.00104 -0.00056
Mn9 -0.00107 0.00003 -0.00155
Mn10 -0.00029 -0.00060 -0.00011
Mn11 -0.00007 -0.00104 0.00056
Mn12 0.00107 -0.00003 0.00155
Mn13 0.00000 0.00000 0.00000
Mn14 0.00029 0.00060 0.00011
Mn15 -0.00028 -0.00012 -0.00069
Mn16 0.00038 0.00298 -0.00104
Mn17 -0.00009 -0.00061 -0.00112
Mn18 0.00025 -0.00255 -0.00019
Re1 -0.00037 -0.00040 0.00031
Re2 0.00040 0.00024 0.00057
Re3 0.00090 -0.00004 -0.00092
Re4 -0.00037 0.00007 0.00046
Re5 -0.00040 -0.00024 -0.00057
Re6 0.00042 0.00025 -0.00129
Re7 0.00037 -0.00007 -0.00046
Re8 -0.00042 -0.00025 0.00129
Re9 -0.00040 0.00047 0.00101
Re10 -0.00090 0.00004 0.00092
Re11 0.00040 -0.00047 -0.00101
Re12 0.00037 0.00040 -0.00031
Th1 0.00044 0.00043 -0.00027
Th2 -0.00015 -0.00038 -0.00024
Th3 0.00015 0.00038 0.00024
Th4 -0.00069 -0.00022 -0.00044
Th5 -0.00044 -0.00043 0.00027
Th6 0.00069 0.00022 0.00044

Mn1 moved by 0.01483 -0.00226 0.00000; energy -280237.624725
Mn1 -0.11776 0.01409 0.00353
Mn2 -0.00130 0.00024 0.00088
Mn3 -0.00046 -0.00321 0.00112
Mn4 -0.00040 0.00067 0.00114
Mn5 -0.00056 0.00015 -0.00025
Mn6 -0.00031 0.00282 0.00030
Mn7 0.00630 -0.00589 -0.00035
Mn8 0.03299 0.01678 0.00067
Mn9 -0.00347 0.00000 -0.00030
Mn10 0.03865 -0.01733 0.00084
Mn11 -0.00033 -0.00068 0.00025
Mn12 0.00120 -0.00004 0.00145
Mn13 0.00040 0.00005 -0.00088
Mn14 0.00011 0.00019 -0.00019
Mn15 0.00020 -0.00009 -0.00045
Mn16 0.00214 0.00253 -0.00169
Mn17 0.01208 -0.00051 0.01578
Mn18 0.00233 -0.00230 0.00018
Re1 0.00179 -0.00204 -0.01435
Re2 0.00234 0.00005 0.00143
Re3 0.00138 0.00004 -0.00182
Re4 0.00083 0.00010 0.00232
Re5 -0.00102 -0.00021 -0.00063
Re6 0.00208 0.00015 -0.00120
Re7 0.00042 0.00003 0.00128
Re8 0.00286 -0.00254 0.00136
Re9 -0.00002 -0.00017 0.00089
Re10 -0.00247 -0.00001 -0.01561
Re11 -0.00097 -0.00039 -0.00062
Re12 -0.00029 0.00044 0.00037
Th1 0.00428 0.00023 0.00731
Th2 -0.00373 -0.00039 -0.00084
Th3 0.02052 -0.00266 -0.00065
Th4 -0.00106 -0.00023 -0.00005
Th5 0.00054 -0.00033 -0.00117
Th6 0.00071 0.00046 -0.00006

Mn1 moved by -0.01483 0.00226 0.00000; energy -280237.624687
Mn1 0.11657 -0.01444 -0.00533
Mn2 -0.00087 0.00024 0.00078
Mn3 -0.00033 -0.00273 0.00094
Mn4 0.00055 0.00055 0.00110
Mn5 0.00044 -0.00014 0.00030
Mn6 -0.00023 0.00226 0.00008
Mn7 -0.00576 0.00607 0.00198
Mn8 -0.03171 -0.01394 -0.00179
Mn9 0.00124 0.00006 -0.00263
Mn10 -0.03752 0.01524 -0.00108
Mn11 0.00022 -0.00138 0.00086
Mn12 0.00093 -0.00003 0.00165
Mn13 -0.00042 -0.00005 0.00079
Mn14 0.00050 0.00098 0.00040
Mn15 -0.00079 -0.00017 -0.00094
Mn16 -0.00133 0.00343 -0.00041
Mn17 -0.01190 -0.00069 -0.01736
Mn18 -0.00176 -0.00281 -0.00060
Re1 -0.00230 0.00122 0.01429
Re2 -0.00157 0.00042 -0.00025
Re3 0.00044 -0.00011 0.00000
Re4 -0.00162 0.00004 -0.00144
Re5 0.00028 -0.00029 -0.00054
Re6 -0.00130 0.00036 -0.00140
Re7 0.00038 -0.00018 -0.00239
Re8 -0.00383 0.00200 0.00130
Re9 -0.00070 0.00108 0.00108
Re10 0.00098 0.00004 0.01733
Re11 0.00178 -0.00054 -0.00139
Re12 0.00104 0.00036 -0.00100
Th1 -0.00340 0.00062 -0.00785
Th2 0.00351 -0.00037 0.00039
Th3 -0.02042 0.00363 0.00123
Th4 -0.00029 -0.00020 -0.00083
Th5 -0.00148 -0.00054 0.00177
Th6 0.00070 -0.00002 0.00097

Mn1 moved by -0.00386 0.00000 0.01450; energy -280237.624640
Mn1 0.03576 -0.00025 -0.11777
Mn2 -0.00098 0.00024 0.00105
Mn3 -0.00026 -0.00334 0.00108
Mn4 -0.00054 0.00059 0.00142
Mn5 -0.00101 0.00000 -0.00005
Mn6 -0.00013 0.00291 0.00024
Mn7 -0.00579 0.00012 0.01231
Mn8 -0.00912 -0.00454 -0.00462
Mn9 -0.00100 0.00002 -0.00333
Mn10 -0.00948 0.00500 -0.00419
Mn11 0.00051 -0.00134 0.00106
Mn12 0.00149 -0.00003 0.00135
Mn13 0.00038 0.00001 0.00058
Mn14 0.00087 0.00090 0.00063
Mn15 -0.00141 -0.00012 -0.00089
Mn16 -0.00020 0.00179 0.00284
Mn17 0.01130 -0.00060 0.01175
Mn18 -0.00031 -0.00136 0.00368
Re1 -0.00688 -0.00042 0.03261
Re2 -0.00029 0.00024 -0.00142
Re3 0.00066 -0.00003 -0.00188
Re4 0.00182 0.00009 -0.00102
Re5 -0.00120 -0.00022 -0.00081
Re6 0.00006 0.00025 -0.00114
Re7 0.00144 -0.00008 0.00237
Re8 0.00717 -0.00024 0.00943
Re9 -0.00109 0.00044 0.00040
Re10 -0.01361 0.00004 0.04295
Re11 0.00026 -0.00045 -0.00128
Re12 0.00036 0.00040 -0.00098
Th1 0.00598 0.00042 0.01224
Th2 0.00010 -0.00038 -0.00042
Th3 -0.01160 0.00039 0.00016
Th4 -0.00081 -0.00021 -0.00045
Th5 -0.00098 -0.00043 -0.00085
Th6 -0.00146 0.00022 0.00292

Mn1 moved by 0.00386 0.00000 -0.01450; energy -280237.624716
Mn1 -0.03381 -0.00023 0.11500
Mn2 -0.00118 0.00024 0.00061
Mn3 -0.00050 -0.00262 0.00098
Mn4 0.00074 0.00062 0.00080
Mn5 0.00102 0.00000 0.00008
Mn6 -0.00038 0.00219 0.00014
Mn7 0.00647 0.00013 -0.01106
Mn8 0.00903 0.00661 0.00363
Mn9 -0.00100 0.00004 0.00028
Mn10 0.00867 -0.00617 0.00410
Mn11 -0.00064 -0.00075 0.00006
Mn12 0.00067 -0.00004 0.00175
Mn13 -0.00030 -0.00001 -0.00057
Mn14 -0.00027 0.00030 -0.00041
Mn15 0.00081 -0.00013 -0.00051
Mn16 0.00106 0.00410 -0.00494
Mn17 -0.01140 -0.00062 -0.01386
Mn18 0.00091 -0.00367 -0.00410
Re1 0.00705 -0.00038 -0.03346
Re2 0.00116 0.00024 0.00257
Re3 0.00113 -0.00004 0.00009
Re4 -0.00252 0.00006 0.00191
Re5 0.00040 -0.00026 -0.00035
Re6 0.00084 0.00025 -0.00143
Re7 -0.00068 -0.00007 -0.00333
Re8 -0.00804 -0.00026 -0.00658
Re9 0.00031 0.00049 0.00165
Re10 0.01126 0.00003 -0.03879
Re11 0.00043 -0.00048 -0.00073
Re12 0.00037 0.00040 0.00035
Th1 -0.00530 0.00043 -0.01297
Th2 -0.00042 -0.00037 -0.00010
Th3 0.01182 0.00037 0.00015
Th4 -0.00058 -0.00022 -0.00043
Th5 0.00008 -0.00042 0.00135
Th6 0.00275 0.00021 -0.00188

Mn3 moved by 0.00000 0.01500 0.00000; energy -280237.623469
Mn1 0.00083 -0.00033 -0.00128
Mn2 -0.00152 0.00093 -0.00056
Mn3 -0.02753 -0.29067 0.03688
Mn4 0.00977 0.01139 -0.02560
Mn5 -0.00012 -0.00082 0.00189
Mn6 -0.00387 0.19930 0.00070
Mn7 0.00048 0.00028 0.00092
Mn8 -0.00016 0.00061 -0.00106
Mn9 -0.00154 -0.00063 -0.00079
Mn10 -0.00012 -0.00034 0.00003
Mn11 0.00014 0.00359 0.00461
Mn12 0.01016 0.01851 -0.02341
Mn13 0.02536 0.01306 -0.00271
Mn14 -0.00088 -0.00032 0.00428
Mn15 -0.00079 -0.00033 0.00293
Mn16 0.00036 0.00314 -0.00201
Mn17 -0.00150 -0.00061 -0.00270
Mn18 -0.00129 -0.00119 -0.00042
Re1 -0.00149 -0.00062 0.00043
Re2 -0.00119 0.00333 0.00504
Re3 -0.01219 0.01704 -0.01084
Re4 -0.00631 -0.00087 0.00262
Re5 0.00892 0.00480 0.00724
Re6 0.00441 0.00675 0.00988
Re7 0.00003 -0.00025 -0.00025
Re8 -0.00275 -0.00012 0.00149
Re9 -0.00104 0.00424 -0.00594
Re10 -0.00068 -0.00036 0.00079
Re11 0.00210 0.00223 -0.00089
Re12 -0.00993 0.00545 -0.00029
Th1 0.00140 0.00125 -0.00071
Th2 0.00324 -0.00113 0.00072
Th3 0.00059 0.00048 -0.00006
Th4 0.00725 0.00246 -0.00203
Th5 -0.00092 -0.00045 0.00003
Th6 0.00078 0.00022 0.00106

Mn3 moved by 0.00000 -0.01500 0.00000; energy -280237.623379
Mn1 0.00133 -0.00018 -0.00040
Mn2 -0.00081 -0.00041 0.00203
Mn3 0.02659 0.28477 -0.03574
Mn4 -0.00958 -0.01005 0.02771
Mn5 0.00019 0.00075 -0.00193
Mn6 0.00326 -0.19440 -0.00063
Mn7 0.00004 -0.00003 0.00044
Mn8 0.00031 0.00144 -0.00002
Mn9 -0.00061 0.00074 -0.00233
Mn10 -0.00050 -0.00082 -0.00028
Mn11 -0.00018 -0.00546 -0.00328
Mn12 -0.00799 -0.01819 0.02648
Mn13 -0.02540 -0.01319 0.00278
Mn14 0.00144 0.00141 -0.00370
Mn15 0.00022 0.00009 -0.00424
Mn16 0.00039 0.00291 -0.00002
Mn17 0.00132 -0.00055 0.00049
Mn18 0.00180 -0.00401 0.00000
Re1 0.00079 -0.00018 0.00020
Re2 0.00204 -0.00290 -0.00391
Re3 0.01416 -0.01732 0.00934
Re4 0.00553 0.00104 -0.00162
Re5 -0.00973 -0.00538 -0.00819
Re6 -0.00331 -0.00627 -0.01211
Re7 0.00069 0.00009 -0.00068
Re8 0.00191 -0.00039 0.00109
Re9 0.00040 -0.00332 0.00808
Re10 -0.00115 0.00045 0.00101
Re11 -0.00128 -0.00300 -0.00098
Re12 0.01041 -0.00478 -0.00031
Th1 -0.00047 -0.00043 0.00018
Th2 -0.00360 0.00040 -0.00120
Th3 -0.00028 0.00026 0.00055
Th4 -0.00871 -0.00293 0.00097
Th5 0.00011 -0.00039 0.00040
Th6 0.00070 0.00022 -0.00016

Mn3 moved by -0.00386 0.00000 0.01450; energy -280237.624129
Mn1 0.00121 -0.00019 -0.00078
Mn2 -0.00175 0.00330 0.00472
Mn3 0.04216 0.03937 -0.19303
Mn4 -0.01384 -0.02889 0.05364
Mn5 0.00041 0.00030 0.00047
Mn6 0.00059 0.00076 -0.00774
Mn7 -0.00023 0.00036 0.00074
Mn8 0.00074 0.00128 0.00029
Mn9 -0.00123 -0.00050 -0.00135
Mn10 0.00022 -0.00026 0.00027
Mn11 -0.00054 0.00392 0.00422
Mn12 -0.01573 -0.03250 0.05952
Mn13 -0.01463 -0.00437 -0.00003
Mn14 -0.00073 -0.00331 -0.00096
Mn15 0.00018 0.00111 -0.00062
Mn16 -0.00060 0.00201 0.00055
Mn17 0.00089 -0.00061 -0.00092
Mn18 0.00028 -0.00273 0.00051
Re1 -0.00063 -0.00003 -0.00025
Re2 0.00156 0.00249 0.00351
Re3 0.01430 -0.01368 0.01313
Re4 -0.00044 0.00098 0.00042
Re5 0.00782 0.00991 0.01701
Re6 0.00567 0.01493 0.02557
Re7 -0.00021 0.00001 -0.00034
Re8 0.00054 -0.00029 0.00077
Re9 0.00586 -0.00485 0.00359
Re10 -0.00125 -0.00015 0.00088
Re11 -0.01571 0.00265 0.00787
Re12 -0.01455 0.01145 0.01139
Th1 0.00161 -0.00067 -0.00084
Th2 0.00293 -0.00026 0.00014
Th3 0.00021 0.00033 -0.00012
Th4 -0.00442 -0.00246 -0.00329
Th5 -0.00130 0.00027 0.00052
Th6 0.00057 0.00031 0.00054

Mn3 moved by 0.00386 0.00000 -0.01450; energy -280237.624079
Mn1 0.00098 -0.00028 -0.00088
Mn2 -0.00052 -0.00272 -0.00307
Mn3 -0.04297 -0.04476 0.19419
Mn4 0.01351 0.02885 -0.04949
Mn5 -0.00052 -0.00033 -0.00047
Mn6 -0.00103 0.00388 0.00858
Mn7 0.00077 -0.00010 0.00064
Mn8 -0.00061 0.00072 -0.00140
Mn9 -0.00091 0.00059 -0.00174
Mn10 -0.00083 -0.00087 -0.00050
Mn11 0.00033 -0.00597 -0.00301
Mn12 0.01823 0.03362 -0.05847
Mn13 0.01439 0.00436 0.00007
Mn14 0.00119 0.00440 0.00118
Mn15 -0.00063 -0.00132 -0.00077
Mn16 0.00139 0.00393 -0.00259
Mn17 -0.00106 -0.00061 -0.00137
Mn18 0.00021 -0.00235 -0.00089
Re1 -0.00013 -0.00075 0.00086
Re2 -0.00072 -0.00197 -0.00236
Re3 -0.01180 0.01320 -0.01501
Re4 -0.00040 -0.00090 0.00052
Re5 -0.00887 -0.01075 -0.01907
Re6 -0.00455 -0.01359 -0.02680
Re7 0.00089 -0.00017 -0.00063
Re8 -0.00133 -0.00025 0.00175
Re9 -0.00683 0.00586 -0.00151
Re10 -0.00054 0.00023 0.00095
Re11 0.01576 -0.00324 -0.00932
Re12 0.01609 -0.01118 -0.01256
Th1 -0.00072 0.00154 0.00027
Th2 -0.00315 -0.00054 -0.00061
Th3 0.00011 0.00042 0.00061
Th4 0.00292 0.00204 0.00251
Th5 0.00050 -0.00110 0.00003
Th6 0.00085 0.00012 0.00036

Mn3 moved by 0.01483 -0.00226 0.00000; energy -280237.624585
Mn1 0.00106 -0.00017 -0.00067
Mn2 0.00087 0.00112 0.00090
Mn3 -0.13122 0.01389 0.00294
Mn4 -0.00150 0.00642 -0.01261
Mn5 0.00050 0.00042 0.00042
Mn6 -0.00426 -0.02353 -0.00032
Mn7 0.00053 0.00005 0.00066
Mn8 0.00057 0.00094 -0.00059
Mn9 -0.00085 0.00058 -0.00140
Mn10 0.00020 -0.00133 0.00068
Mn11 -0.00035 -0.00290 -0.00330
Mn12 0.00219 0.00522 -0.00877
Mn13 0.03746 0.01955 -0.00350
Mn14 -0.00055 0.00235 -0.00001
Mn15 0.00036 -0.00010 -0.00264
Mn16 0.00503 0.00301 -0.00066
Mn17 0.00021 -0.00153 -0.00171
Mn18 -0.00031 -0.00131 -0.00034
Re1 -0.00020 -0.00010 0.00016
Re2 0.00096 -0.00229 0.00175
Re3 0.02348 -0.01771 0.02229
Re4 0.00880 0.00204 0.00002
Re5 0.00120 0.00673 0.00622
Re6 0.00244 0.00444 0.00924
Re7 0.00048 -0.00005 -0.00104
Re8 0.00340 -0.00067 0.00192
Re9 0.01012 -0.00828 0.00930
Re10 -0.00098 0.00093 0.00051
Re11 0.00847 -0.00284 -0.00768
Re12 0.01475 -0.01120 -0.01064
Th1 -0.00079 -0.00031 -0.00027
Th2 -0.00130 -0.00087 -0.00014
Th3 -0.00104 0.00036 0.00044
Th4 0.01798 0.00921 -0.00228
Th5 0.00145 -0.00173 0.00085
Th6 0.00084 -0.00031 0.00028

Mn3 moved by -0.01483 0.00226 0.00000; energy -280237.624606
Mn1 0.00109 -0.00031 -0.00101
Mn2 -0.00302 -0.00067 0.00080
Mn3 0.13093 -0.01923 -0.00137
Mn4 0.00181 -0.00513 0.01471
Mn5 -0.00048 -0.00040 -0.00045
Mn6 0.00382 0.02871 0.00069
Mn7 0.00002 0.00020 0.00075
Mn8 -0.00041 0.00113 -0.00055
Mn9 -0.00125 -0.00053 -0.00174
Mn10 -0.00079 0.00017 -0.00095
Mn11 0.00015 0.00074 0.00436
Mn12 -0.00026 -0.00523 0.01176
Mn13 -0.03864 -0.02031 0.00363
Mn14 0.00112 -0.00114 0.00020
Mn15 -0.00083 -0.00022 0.00119
Mn16 -0.00436 0.00307 -0.00143
Mn17 -0.00038 0.00034 -0.00051
Mn18 0.00078 -0.00390 -0.00006
Re1 -0.00054 -0.00072 0.00047
Re2 -0.00024 0.00281 -0.00052
Re3 -0.02068 0.01688 -0.02301
Re4 -0.00939 -0.00187 0.00094
Re5 -0.00195 -0.00735 -0.00765
Re6 -0.00151 -0.00382 -0.01163
Re7 0.00024 -0.00010 0.00008
Re8 -0.00432 0.00013 0.00067
Re9 -0.01153 0.00965 -0.00751
Re10 -0.00083 -0.00085 0.00135
Re11 -0.00841 0.00230 0.00617
Re12 -0.01354 0.01174 0.00961
Th1 0.00165 0.00118 -0.00030
Th2 0.00093 0.00013 -0.00033
Th3 0.00138 0.00040 0.00002
Th4 -0.01883 -0.00944 0.00132
Th5 -0.00230 0.00088 -0.00030
Th6 0.00055 0.00074 0.00060

Mn4 moved by 0.01483 -0.00226 0.00000; energy -280237.624161
Mn1 0.00059 -0.00019 -0.00161
Mn2 0.01108 0.00035 0.01594
Mn3 -0.00177 0.00487 -0.00864
Mn4 -0.18519 0.02557 0.02941
Mn5 -0.00015 0.00010 -0.00004
Mn6 0.00060 -0.00859 -0.01802
Mn7 0.00143 0.00020 0.00009
Mn8 -0.00013 0.00124 0.00030
Mn9 0.00219 -0.00026 -0.00071
Mn10 -0.00027 -0.00077 0.00072
Mn11 0.00207 0.00785 -0.01384
Mn12 0.00186 -0.00057 0.00144
Mn13 0.02147 -0.00064 0.02759
Mn14 0.00435 -0.01327 -0.02344
Mn15 -0.00012 -0.00025 -0.00174
Mn16 0.00060 0.00157 -0.00002
Mn17 0.00136 -0.00078 0.00023
Mn18 0.00020 -0.00112 0.00073
Re1 0.00348 -0.00049 0.00262
Re2 0.04372 0.00060 -0.01275
Re3 0.05790 -0.00107 -0.01136
Re4 0.00413 0.00042 0.00050
Re5 -0.00113 -0.00008 -0.00625
Re6 0.01652 -0.00988 0.00611
Re7 0.00021 -0.00006 0.00045
Re8 -0.00015 -0.00015 0.00212
Re9 -0.00197 0.00022 -0.00180
Re10 -0.00089 -0.00014 0.00059
Re11 0.01465 -0.00562 0.00787
Re12 0.00105 0.00076 0.00502
Th1 -0.00119 0.00029 -0.00074
Th2 0.00060 -0.00038 0.00033
Th3 0.00108 0.00037 -0.00104
Th4 -0.00024 0.00005 -0.00222
Th5 0.00065 -0.00039 0.00153
Th6 0.00139 0.00022 0.00062

Mn4 moved by -0.01483 0.00226 0.00000; energy -280237.624206
Mn1 0.00155 -0.00029 -0.00005
Mn2 -0.01289 0.00016 -0.01365
Mn3 0.00087 -0.01103 0.01107
Mn4 0.18531 -0.02413 -0.02669
Mn5 0.00024 -0.00011 -0.00001
Mn6 -0.00128 0.01375 0.01849
Mn7 -0.00089 0.00005 0.00131
Mn8 0.00028 0.00089 -0.00145
Mn9 -0.00442 0.00035 -0.00232
Mn10 -0.00030 -0.00047 -0.00095
Mn11 -0.00197 -0.00989 0.01461
Mn12 0.00028 0.00047 0.00154
Mn13 -0.02187 0.00061 -0.02827
Mn14 -0.00358 0.01451 0.02346
Mn15 -0.00045 0.00000 0.00027
Mn16 0.00015 0.00435 -0.00214
Mn17 -0.00157 -0.00044 -0.00248
Mn18 0.00034 -0.00397 -0.00119
Re1 -0.00429 -0.00028 -0.00213
Re2 -0.04513 -0.00015 0.01466
Re3 -0.05377 0.00106 0.00876
Re4 -0.00472 -0.00027 0.00045
Re5 0.00023 -0.00041 0.00534
Re6 -0.01572 0.00981 -0.00861
Re7 0.00052 -0.00008 -0.00130
Re8 -0.00072 -0.00034 0.00042
Re9 0.00133 0.00074 0.00396
Re10 -0.00087 0.00021 0.00117
Re11 -0.01416 0.00506 -0.01015
Re12 -0.00026 0.00001 -0.00536
Th1 0.00204 0.00056 0.00017
Th2 -0.00097 -0.00038 -0.00082
Th3 -0.00074 0.00038 0.00146
Th4 -0.00110 -0.00046 0.00120
Th5 -0.00146 -0.00047 -0.00100
Th6 -0.00001 0.00021 0.00026

Mn4 moved by -0.00386 0.00000 0.01450; energy -280237.623635
Mn1 0.00122 -0.00024 -0.00033
Mn2 0.01215 0.00025 0.01418
Mn3 -0.01719 -0.03069 0.05077
Mn4 0.07524 0.00062 -0.26106
Mn5 -0.00221 0.00000 -0.00217
Mn6 -0.01708 0.03026 0.04994
Mn7 -0.00057 0.00012 0.00087
Mn8 0.00028 0.00143 -0.00061
Mn9 -0.00031 0.00005 -0.00262
Mn10 -0.00008 -0.00098 -0.00015
Mn11 -0.01548 -0.03165 0.06274
Mn12 0.00117 -0.00004 -0.00162
Mn13 0.02090 0.00002 0.02522
Mn14 -0.01512 0.03118 0.06226
Mn15 0.00109 -0.00012 -0.00161
Mn16 -0.00044 0.00181 -0.00128
Mn17 0.00084 -0.00061 0.00030
Mn18 -0.00055 -0.00138 -0.00044
Re1 -0.00354 -0.00040 -0.00133
Re2 -0.02116 0.00025 0.00580
Re3 -0.03116 -0.00003 0.00086
Re4 0.00016 0.00008 0.00134
Re5 0.00445 -0.00025 0.00220
Re6 0.00428 0.00022 -0.00073
Re7 0.00138 -0.00007 -0.00055
Re8 0.00020 -0.00024 0.00142
Re9 -0.00341 0.00046 -0.00045
Re10 -0.00158 0.00003 0.00004
Re11 0.01089 -0.00047 -0.00182
Re12 -0.00083 0.00040 -0.00365
Th1 0.00115 0.00043 -0.00091
Th2 -0.00208 -0.00037 -0.00101
Th3 -0.00043 0.00037 0.00065
Th4 -0.00150 -0.00021 0.00227
Th5 -0.00099 -0.00043 0.00125
Th6 0.00034 0.00021 0.00025

Mn4 moved by 0.00386 0.00000 -0.01450; energy -280237.623452
Mn1 0.00094 -0.00024 -0.00136
Mn2 -0.01402 0.00023 -0.01235
Mn3 0.01725 0.02582 -0.05047
Mn4 -0.07585 0.00059 0.26342
Mn5 0.00209 0.00000 0.00206
Mn6 0.01739 -0.02625 -0.05132
Mn7 0.00111 0.00013 0.00050
Mn8 -0.00011 0.00065 -0.00053
Mn9 -0.00182 0.00001 -0.00047
Mn10 -0.00047 -0.00021 -0.00008
Mn11 0.01490 0.02856 -0.05958
Mn12 0.00093 -0.00002 0.00450
Mn13 -0.02133 -0.00002 -0.02602
Mn14 0.01527 -0.02898 -0.06001
Mn15 -0.00148 -0.00013 0.00015
Mn16 0.00123 0.00416 -0.00077
Mn17 -0.00105 -0.00061 -0.00255
Mn18 0.00110 -0.00373 0.00007
Re1 0.00279 -0.00040 0.00196
Re2 0.02177 0.00023 -0.00461
Re3 0.03333 -0.00005 -0.00278
Re4 -0.00089 0.00007 -0.00029
Re5 -0.00507 -0.00023 -0.00327
Re6 -0.00359 0.00028 -0.00212
Re7 -0.00070 -0.00008 -0.00040
Re8 -0.00110 -0.00026 0.00123
Re9 0.00278 0.00047 0.00263
Re10 -0.00019 0.00005 0.00177
Re11 -0.01004 -0.00046 -0.00007
Re12 0.00123 0.00040 0.00338
Th1 -0.00020 0.00042 0.00031
Th2 0.00176 -0.00038 0.00049
Th3 0.00080 0.00038 -0.00018
Th4 0.00010 -0.00022 -0.00325
Th5 0.00009 -0.00042 -0.00064
Th6 0.00105 0.00022 0.00066

Mn5 moved by 0.01483 -0.00226 0.00000; energy -280237.623686
Mn1 0.00065 -0.00009 -0.00199
Mn2 -0.00165 0.00039 -0.00036
Mn3 0.00005 -0.00301 0.00157
Mn4 -0.00011 0.00071 -0.00118
Mn5 -0.25350 0.02227 -0.00418
Mn6 0.00024 0.00284 0.00084
Mn7 -0.00125 0.00031 -0.00018
Mn8 0.04596 0.02950 -0.00688
Mn9 0.01887 0.00003 0.02161
Mn10 0.05359 -0.03472 -0.00620
Mn11 0.04697 0.02833 -0.00590
Mn12 0.02138 0.00000 0.02532
Mn13 0.00194 -0.00081 -0.00273
Mn14 0.05603 -0.03476 -0.00621
Mn15 -0.00180 0.00007 -0.00151
Mn16 0.00080 0.00294 -0.00049
Mn17 -0.00028 -0.00048 -0.00332
Mn18 0.00077 -0.00228 0.00047
Re1 -0.00096 -0.00066 0.00229
Re2 -0.00072 -0.00479 0.00813
Re3 0.00093 0.00006 -0.00175
Re4 -0.00054 0.00002 0.00031
Re5 -0.00156 -0.00538 0.00692
Re6 -0.00093 0.00026 -0.00132
Re7 0.00022 -0.00012 -0.00061
Re8 -0.00173 -0.00025 0.00127
Re9 0.00844 0.00029 -0.01205
Re10 -0.00089 0.00014 0.00005
Re11 0.00938 -0.00068 -0.01451
Re12 -0.00033 0.00012 0.00178
Th1 0.00027 0.00030 -0.00007
Th2 -0.00003 -0.00042 -0.00062
Th3 0.00025 0.00034 -0.00014
Th4 -0.00064 -0.00018 0.00014
Th5 -0.00063 -0.00055 0.00047
Th6 0.00078 0.00025 0.00106

Mn5 moved by -0.00386 0.00000 0.01450; energy -280237.624406
Mn1 0.00100 -0.00024 -0.00067
Mn2 -0.00127 0.00024 0.00101
Mn3 0.00023 -0.00111 0.00153
Mn4 0.00004 0.00061 -0.00038
Mn5 0.06182 -0.00004 -0.14630
Mn6 0.00035 0.00068 0.00069
Mn7 0.00150 0.00012 0.00079
Mn8 -0.01802 -0.00781 0.00255
Mn9 0.01833 0.00003 0.02192
Mn10 -0.01838 0.00828 0.00302
Mn11 -0.01812 -0.00998 0.00371
Mn12 0.02118 -0.00004 0.02569
Mn13 -0.00391 0.00001 0.00818
Mn14 -0.01775 0.00955 0.00328
Mn15 0.00089 -0.00013 -0.00059
Mn16 0.00095 0.00489 -0.00053
Mn17 0.00004 -0.00061 -0.00269
Mn18 0.00082 -0.00446 0.00031
Re1 -0.00189 -0.00041 0.00230
Re2 0.00557 0.00025 0.01361
Re3 0.00092 -0.00003 -0.00105
Re4 0.00022 0.00007 0.00067
Re5 0.00482 -0.00023 0.01308
Re6 -0.00208 0.00024 0.00107
Re7 0.00096 -0.00008 -0.00023
Re8 -0.00292 -0.00026 0.00371
Re9 -0.01751 0.00047 0.02319
Re10 -0.00086 0.00004 0.00072
Re11 -0.01570 -0.00047 0.01956
Re12 -0.00109 0.00039 0.00155
Th1 0.00051 0.00043 -0.00019
Th2 -0.00092 -0.00038 -0.00059
Th3 -0.00062 0.00037 -0.00014
Th4 -0.00007 -0.00021 -0.00002
Th5 -0.00039 -0.00042 0.00031
Th6 0.00136 0.00022 0.00093

Mn7 moved by 0.01483 -0.00226 0.00000; energy -280237.624791
Mn1 0.00711 -0.00616 -0.00559
Mn2 -0.00059 0.00027 -0.00017
Mn3 -0.00007 -0.00279 0.00056
Mn4 0.00127 0.00068 0.00057
Mn5 -0.00156 0.00019 0.00082
Mn6 0.00004 0.00232 -0.00021
Mn7 -0.11257 0.01511 0.00248
Mn8 0.02556 -0.02058 0.01816
Mn9 0.02746 -0.00040 -0.01404
Mn10 0.02076 0.01802 0.01521
Mn11 -0.00025 -0.00109 0.00041
Mn12 0.00083 -0.00013 0.00099
Mn13 -0.00154 0.00003 -0.00037
Mn14 0.00026 0.00066 0.00004
Mn15 -0.00089 -0.00013 -0.00061
Mn16 0.00090 0.00252 -0.00068
Mn17 0.00004 -0.00073 0.00027
Mn18 0.00079 -0.00203 0.00055
Re1 0.01054 -0.00533 -0.00957
Re2 0.00082 -0.00004 0.00054
Re3 -0.00155 0.00002 -0.00026
Re4 -0.00264 -0.00002 0.00076
Re5 0.00023 -0.00013 0.00024
Re6 0.00187 0.00029 -0.00065
Re7 0.00177 -0.00005 0.00036
Re8 -0.00090 -0.00081 -0.00006
Re9 0.00066 0.00041 -0.00324
Re10 -0.00202 0.00012 0.00209
Re11 0.00014 -0.00055 0.00008
Re12 0.00130 0.00041 -0.00061
Th1 0.00569 -0.00047 0.00332
Th2 0.00053 -0.00027 0.00038
Th3 0.02029 0.00034 -0.01586
Th4 0.00042 -0.00022 -0.00105
Th5 -0.00182 -0.00026 0.00032
Th6 -0.00289 0.00077 0.00480

Mn7 moved by -0.01483 0.00226 0.00000; energy -280237.624700
Mn1 -0.00494 0.00581 0.00376
Mn2 -0.00158 0.00021 0.00184
Mn3 -0.00066 -0.00318 0.00150
Mn4 -0.00105 0.00054 0.00168
Mn5 0.00150 -0.00019 -0.00082
Mn6 -0.00053 0.00278 0.00059
Mn7 0.11086 -0.01458 -0.00153
Mn8 -0.02462 0.02202 -0.01868
Mn9 -0.02842 0.00048 0.01044
Mn10 -0.02090 -0.01874 -0.01504
Mn11 0.00012 -0.00097 0.00068
Mn12 0.00128 0.00006 0.00212
Mn13 0.00150 -0.00003 0.00034
Mn14 0.00033 0.00050 0.00015
Mn15 0.00034 -0.00012 -0.00077
Mn16 -0.00014 0.00345 -0.00141
Mn17 -0.00029 -0.00049 -0.00245
Mn18 -0.00028 -0.00307 -0.00095
Re1 -0.01104 0.00422 0.00988
Re2 0.00003 0.00051 0.00061
Re3 0.00335 -0.00009 -0.00157
Re4 0.00207 0.00016 0.00015
Re5 -0.00096 -0.00034 -0.00137
Re6 -0.00104 0.00021 -0.00192
Re7 -0.00106 -0.00009 -0.00136
Re8 0.00003 0.00029 0.00253
Re9 -0.00141 0.00052 0.00521
Re10 0.00018 -0.00003 -0.00026
Re11 0.00065 -0.00039 -0.00211
Re12 -0.00062 0.00039 0.00000
Th1 -0.00491 0.00141 -0.00403
Th2 -0.00088 -0.00048 -0.00084
Th3 -0.02044 0.00038 0.01687
Th4 -0.00179 -0.00022 0.00015
Th5 0.00093 -0.00058 0.00022
Th6 0.00440 -0.00034 -0.00361

Mn7 moved by -0.00386 0.00000 0.01450; energy -280237.624685
Mn1 -0.00165 -0.00024 0.01179
Mn2 -0.00097 0.00025 0.00097
Mn3 -0.00046 -0.00280 0.00118
Mn4 -0.00080 0.00062 0.00130
Mn5 -0.00044 0.00000 -0.00032
Mn6 -0.00031 0.00237 0.00035
Mn7 0.03100 0.00013 -0.12340
Mn8 0.00804 -0.00514 0.00554
Mn9 -0.02304 0.00004 0.00618
Mn10 0.00766 0.00559 0.00599
Mn11 0.00031 -0.00104 0.00042
Mn12 0.00143 -0.00003 0.00133
Mn13 0.00036 0.00000 -0.00029
Mn14 0.00068 0.00059 -0.00004
Mn15 -0.00003 -0.00013 -0.00089
Mn16 -0.00108 0.00665 -0.00148
Mn17 -0.00114 -0.00061 -0.00265
Mn18 -0.00123 -0.00622 -0.00063
Re1 -0.01289 -0.00038 0.00909
Re2 -0.00011 0.00023 0.00323
Re3 0.00057 -0.00003 -0.00176
Re4 -0.00017 0.00008 -0.00016
Re5 -0.00029 -0.00025 0.00019
Re6 0.00021 0.00025 -0.00137
Re7 -0.00101 -0.00008 0.00217
Re8 0.00882 -0.00027 0.03395
Re9 -0.00155 0.00047 0.00327
Re10 -0.00164 0.00004 -0.00061
Re11 0.00053 -0.00047 -0.00063
Re12 -0.00003 0.00039 -0.00065
Th1 0.00353 0.00044 0.00240
Th2 -0.00181 -0.00038 -0.00040
Th3 -0.01764 0.00037 0.00621
Th4 -0.00085 -0.00021 -0.00017
Th5 0.00083 -0.00043 0.00161
Th6 0.00515 0.00021 0.03827

Mn7 moved by 0.00386 0.00000 -0.01450; energy -280237.624578
Mn1 0.00376 -0.00024 -0.01340
Mn2 -0.00120 0.00024 0.00070
Mn3 -0.00030 -0.00315 0.00087
Mn4 0.00099 0.00060 0.00096
Mn5 0.00042 -0.00001 0.00034
Mn6 -0.00020 0.00273 0.00003
Mn7 -0.03098 0.00012 0.12439
Mn8 -0.00798 0.00732 -0.00674
Mn9 0.02145 0.00003 -0.00931
Mn10 -0.00833 -0.00687 -0.00628
Mn11 -0.00043 -0.00103 0.00069
Mn12 0.00072 -0.00004 0.00178
Mn13 -0.00034 0.00000 0.00031
Mn14 -0.00008 0.00059 0.00024
Mn15 -0.00050 -0.00012 -0.00048
Mn16 0.00188 -0.00053 -0.00062
Mn17 0.00092 -0.00061 0.00033
Mn18 0.00177 0.00096 0.00022
Re1 0.01272 -0.00042 -0.00878
Re2 0.00079 0.00025 -0.00209
Re3 0.00124 -0.00005 -0.00008
Re4 -0.00060 0.00007 0.00106
Re5 -0.00054 -0.00023 -0.00138
Re6 0.00063 0.00025 -0.00120
Re7 0.00175 -0.00007 -0.00317
Re8 -0.00934 -0.00023 -0.02955
Re9 0.00071 0.00047 -0.00120
Re10 -0.00023 0.00003 0.00251
Re11 0.00026 -0.00046 -0.00137
Re12 0.00072 0.00041 -0.00001
Th1 -0.00273 0.00041 -0.00293
Th2 0.00147 -0.00037 -0.00007
Th3 0.01771 0.00039 -0.00570
Th4 -0.00052 -0.00022 -0.00074
Th5 -0.00171 -0.00042 -0.00102
Th6 -0.00393 0.00022 -0.03830

Mn8 moved by 0.00000 0.01500 0.00000; energy -280237.623666
Mn1 0.01732 0.00288 -0.00237
Mn2 -0.00072 0.00036 0.00064
Mn3 -0.00054 -0.00337 0.00125
Mn4 0.00026 0.00051 0.00152
Mn5 0.03203 0.01928 -0.00064
Mn6 0.00046 0.00277 0.00004
Mn7 -0.01997 0.00989 -0.01102
Mn8 -0.03914 -0.26561 0.03464
Mn9 0.00329 0.01144 -0.02658
Mn10 -0.00244 0.17218 -0.00648
Mn11 0.00058 -0.00020 0.00010
Mn12 -0.00098 0.00035 0.00002
Mn13 0.00000 -0.00056 0.00284
Mn14 -0.00163 0.00068 0.00062
Mn15 -0.00037 -0.00022 -0.00071
Mn16 -0.00079 0.00753 0.00365
Mn17 0.01147 0.01589 -0.02904
Mn18 -0.00136 -0.00346 0.00320
Re1 0.00997 0.01309 0.01693
Re2 -0.00313 0.00209 0.00430
Re3 0.00086 -0.00010 -0.00012
Re4 -0.00107 0.00034 -0.00003
Re5 -0.00162 0.00200 -0.00589
Re6 -0.00048 0.00009 -0.00159
Re7 0.00038 -0.00074 -0.00052
Re8 -0.01043 -0.00076 0.00467
Re9 0.01203 0.00591 0.00640
Re10 -0.00146 0.00436 0.00073
Re11 -0.00060 0.00298 0.00234
Re12 -0.00097 0.00115 -0.00062
Th1 0.00044 0.00029 0.00054
Th2 0.00058 -0.00040 -0.00017
Th3 -0.00045 0.00024 -0.00039
Th4 -0.00050 -0.00026 -0.00061
Th5 -0.00049 -0.00026 0.00023
Th6 -0.00052 -0.00037 0.00211

Mn8 moved by 0.00000 -0.01500 0.00000; energy -280237.623557
Mn1 -0.01469 -0.00321 0.00066
Mn2 -0.00147 0.00011 0.00104
Mn3 -0.00022 -0.00254 0.00076
Mn4 -0.00006 0.00071 0.00063
Mn5 -0.03235 -0.01927 0.00065
Mn6 -0.00099 0.00229 0.00031
Mn7 0.02018 -0.00954 0.01256
Mn8 0.03924 0.26673 -0.03505
Mn9 -0.00598 -0.01130 0.02404
Mn10 0.00184 -0.17230 0.00657
Mn11 -0.00069 -0.00178 0.00101
Mn12 0.00308 -0.00040 0.00313
Mn13 -0.00005 0.00065 -0.00281
Mn14 0.00226 0.00044 -0.00042
Mn15 -0.00021 0.00000 -0.00066
Mn16 0.00151 -0.00152 -0.00596
Mn17 -0.01153 -0.01749 0.02713
Mn18 0.00189 -0.00174 -0.00391
Re1 -0.01069 -0.01409 -0.01715
Re2 0.00407 -0.00178 -0.00346
Re3 0.00094 0.00003 -0.00182
Re4 0.00038 -0.00023 0.00098
Re5 0.00058 -0.00249 0.00461
Re6 0.00138 0.00044 -0.00105
Re7 0.00039 0.00057 -0.00036
Re8 0.00978 0.00034 -0.00253
Re9 -0.01256 -0.00493 -0.00419
Re10 -0.00033 -0.00417 0.00099
Re11 0.00139 -0.00396 -0.00427
Re12 0.00165 -0.00029 0.00007
Th1 0.00054 0.00053 -0.00103
Th2 -0.00088 -0.00036 -0.00033
Th3 0.00083 0.00045 0.00088
Th4 -0.00095 -0.00017 -0.00026
Th5 -0.00037 -0.00059 0.00035
Th6 0.00208 0.00087 -0.00109

Mn8 moved by -0.00386 0.00000 0.01450; energy -280237.624076
Mn1 -0.00687 -0.00598 -0.00473
Mn2 -0.00131 0.00021 0.00110
Mn3 -0.00059 -0.00338 0.00165
Mn4 0.00093 0.00023 0.00127
Mn5 -0.01904 -0.00646 0.00286
Mn6 0.00045 0.00244 0.00062
Mn7 0.01051 -0.00677 0.00740
Mn8 0.05694 0.04441 -0.18888
Mn9 -0.01055 -0.03320 0.05201
Mn10 -0.00062 0.00539 -0.00722
Mn11 -0.00173 -0.00164 0.00103
Mn12 0.00196 0.00027 0.00118
Mn13 -0.00024 0.00097 0.00176
Mn14 0.00039 -0.00043 -0.00087
Mn15 -0.00036 0.00002 -0.00094
Mn16 -0.00265 0.00677 0.00183
Mn17 -0.01954 -0.03249 0.06009
Mn18 0.00097 -0.00671 -0.00074
Re1 0.01297 0.01389 0.01941
Re2 -0.01671 0.00521 0.01058
Re3 0.00090 -0.00029 -0.00163
Re4 -0.00051 0.00002 0.00076
Re5 0.00670 -0.00474 0.00241
Re6 0.00064 0.00038 -0.00158
Re7 -0.00039 -0.00102 -0.00143
Re8 -0.01668 0.00501 0.01857
Re9 0.00509 0.01116 0.01532
Re10 -0.00342 0.00290 0.00409
Re11 0.00002 0.00315 0.00253
Re12 0.00162 0.00018 -0.00063
Th1 0.00164 0.00079 0.00023
Th2 -0.00013 -0.00090 -0.00016
Th3 0.00005 0.00100 0.00033
Th4 -0.00070 -0.00037 -0.00054
Th5 -0.00112 -0.00030 0.00037
Th6 0.00140 0.00029 0.00199

Mn8 moved by 0.00386 0.00000 -0.01450; energy -280237.624148
Mn1 0.00934 0.00570 0.00300
Mn2 -0.00085 0.00027 0.00053
Mn3 -0.00015 -0.00250 0.00043
Mn4 -0.00078 0.00100 0.00100
Mn5 0.01960 0.00649 -0.00273
Mn6 -0.00093 0.00264 -0.00024
Mn7 -0.01035 0.00708 -0.00617
Mn8 -0.05721 -0.04311 0.18810
Mn9 0.00871 0.03467 -0.05688
Mn10 0.00028 -0.00608 0.00668
Mn11 0.00159 -0.00043 0.00006
Mn12 0.00015 -0.00039 0.00199
Mn13 0.00033 -0.00100 -0.00183
Mn14 0.00030 0.00158 0.00113
Mn15 -0.00024 -0.00028 -0.00044
Mn16 0.00356 -0.00077 -0.00397
Mn17 0.01881 0.03002 -0.06011
Mn18 -0.00047 0.00163 0.00049
Re1 -0.01399 -0.01548 -0.01979
Re2 0.01828 -0.00508 -0.01030
Re3 0.00088 0.00019 -0.00017
Re4 -0.00017 0.00014 0.00016
Re5 -0.00744 0.00435 -0.00367
Re6 0.00019 0.00012 -0.00094
Re7 0.00112 0.00085 0.00050
Re8 0.01499 -0.00513 -0.01529
Re9 -0.00570 -0.00971 -0.01246
Re10 0.00157 -0.00277 -0.00226
Re11 0.00068 -0.00419 -0.00461
Re12 -0.00089 0.00063 0.00000
Th1 -0.00080 0.00004 -0.00080
Th2 -0.00020 0.00013 -0.00031
Th3 0.00023 -0.00025 0.00015
Th4 -0.00073 -0.00007 -0.00034
Th5 0.00028 -0.00054 0.00020
Th6 0.00000 0.00024 -0.00112

Mn8 moved by 0.01483 -0.00226 0.00000; energy -280237.624473
Mn1 0.03339 0.01779 -0.00052
Mn2 -0.00138 0.00047 0.00139
Mn3 0.00011 -0.00315 0.00181
Mn4 -0.00004 0.00140 0.00122
Mn5 0.04633 0.02485 -0.00492
Mn6 0.00018 0.00232 0.00092
Mn7 0.02571 -0.01501 0.01648
Mn8 -0.15576 0.00236 0.00954
Mn9 -0.00256 0.00409 -0.01088
Mn10 -0.00829 -0.02423 -0.00185
Mn11 0.00485 -0.00058 0.00028
Mn12 0.00116 -0.00032 0.00064
Mn13 0.00057 -0.00022 -0.00027
Mn14 -0.00016 0.00256 -0.00012
Mn15 -0.00038 0.00039 -0.00033
Mn16 0.00033 0.00249 -0.00227
Mn17 0.00118 0.00327 -0.01156
Mn18 -0.00050 -0.00129 -0.00199
Re1 0.00550 0.00019 0.00419
Re2 0.01406 -0.00588 -0.00873
Re3 0.00125 -0.00014 -0.00123
Re4 0.00005 -0.00053 0.00099
Re5 0.01072 -0.00929 0.00740
Re6 0.00137 -0.00002 -0.00169
Re7 0.00141 0.00074 0.00008
Re8 0.01433 -0.00224 -0.00841
Re9 0.00048 0.00802 0.01039
Re10 0.00040 -0.00483 -0.00039
Re11 0.00164 -0.00291 0.00045
Re12 0.00459 0.00008 0.00004
Th1 0.00086 0.00013 -0.00119
Th2 -0.00038 -0.00005 -0.00020
Th3 -0.00117 0.00032 0.00116
Th4 -0.00057 0.00001 -0.00049
Th5 -0.00064 0.00012 0.00029
Th6 0.00139 -0.00091 -0.00023
```
